# Excerpts of the magnetic runs: MnAsTe4F (part 2 of 3)

These runs are our DFT code's, and start from VASP's structure. Unless another functional is named they are based on r²SCAN, with a Hubbard U where the polymorph has one.

The nominal charges in MnAsTe4F are Mn +4, As +5, Te -2 and F -1.

That rival above the lowest order, polymorph S26. It is the closest among the orders that fit one supercell with the lowest, kept their moments before the hybrid and differ from it in the fitted pairs' alignments. The hybrid's difference is rounded to a hundredth of a meV
functional  meV a primitive cell
r²SCAN+U    5.174
HSE06       13.230
other orders that lie below that rival in r²SCAN+U and weren't run in HSE06: 14, the nearest within 0.082 meV of the lowest

Classical Monte Carlo on the fitted couplings, without anisotropy, polymorph S26. Those that aren't determined keep the damped fit's own values. The order parameter m is the root of the spins' share in their strongest wavevector, and the other columns are the largest cell's. χ is from the net moment's mean square with nothing subtracted, so in a cell with a net moment it grows with the cell
T (K)  m, 480 spins  m, 1536 spins  m, 4224 spins  C (k_B a spin)  χ (μB/T a spin)  net moment / saturation  wavevector
1.87   0.783         0.903          0.892          1.16            0.124            0.003                    0.455 0.75 0.5
2.31   0.754         0.876          0.858          1.17            0.132            0.004                    0.455 0.75 0.5
3.07   0.665         0.827          0.792          1.30            0.132            0.005                    0.455 0.75 0.5
4.07   0.468         0.759          0.742          1.10            0.142            0.005                    0.455 0.75 0.5
5.04   0.386         0.669          0.614          1.34            0.155            0.006                    0.455 0.75 0.5
6.68   0.309         0.299          0.247          1.08            0.132            0.007                    0.455 0.833 0.5
8.87   0.270         0.190          0.131          1.21            0.149            0.008                    0.455 0.75 0.5
11     0.237         0.154          0.104          1.06            0.183            0.010                    0.455 0.75 0.5
14.6   0.210         0.130          0.085          0.78            0.17             0.011                    0.455 0.667 0.625

Peaks in that Monte Carlo, polymorph S26
spins  peak of m's variance (K)  maximum of smoothed C (K)  its height (k_B a spin)
480    3.53                      1.74                       2.01
1536   6.12                      6.22                       1.41
4224   5.84                      5.8                        1.28
peak of m's variance for 8 sets of couplings drawn from the fit's errors, each cooled through half as many temperatures, 480 spins (K): 7.0, 8.12, 7.11, 3.07, 7.45, 5.57, 1.87, 4.19
their standard deviation (K): 2.28
m at the lowest temperature (0.562 K), from the smallest cell to the largest: 0.970, 0.973, 0.964
the largest cell's strongest wavevector at the 36 temperatures below the peak: 0.455 0.75 0.5 at 35; 0.455 0.833 0.5 at 1
its highest m there: 0.965

The lowest order after its own relaxation in r²SCAN+U+D4, polymorph S26. A supercell has its own k-mesh, so this energy doesn't compare with the primitive cell's
state         atoms  volume (Å³ an atom)  space group  E (eV)         gap (eV)  moments (μB)
lowest order  28     28.176               P1           -150238.20518  0.657     Mn +4.19,+4.18,-4.19,-4.18



Our DFT code, the lowest of the runs with spin–orbit coupling, polymorph S26. Fully relativistic potentials give this energy a zero of its own
Magnetization: |M| = 0.0000 μB,  M = (+0.0000, -0.0000, -0.0000) μB
E sigma→0 (E₀):  -150035.641564 eV
--- Hubbard shell moments (per corrected site; Tr N in electrons; μ in μ_B) ---
  shell 0 (Mn): Tr N=5.1913  μ_S=(-1.3107, +4.1526, -1.9249)  μ_L=(-0.0012, +0.0031, -0.0012)  μ=(-1.3118, +4.1556, -1.9262)
  shell 1 (Mn): Tr N=5.1878  μ_S=(-1.3114, +4.1547, -1.9260)  μ_L=(-0.0034, +0.0061, -0.0031)  μ=(-1.3148, +4.1609, -1.9291)
  shell 2 (Mn): Tr N=5.1913  μ_S=(+1.3107, -4.1526, +1.9249)  μ_L=(+0.0012, -0.0031, +0.0012)  μ=(+1.3118, -4.1556, +1.9262)
  shell 3 (Mn): Tr N=5.1878  μ_S=(+1.3114, -4.1547, +1.9260)  μ_L=(+0.0034, -0.0061, +0.0031)  μ=(+1.3148, -4.1609, +1.9291)



Starting structure, polymorph S4 (state S3), as r²SCAN+rVV10 relaxed it
atoms  volume (Å³ an atom)
14     26.518

Our DFT code, linear response in r²SCAN+U, polymorph S4, in a first state, with U in = Mn 4.0 eV, cell repeated 2×1×1
Crystal: 28 atoms, lattice volume = 742.505 Å³
Mn (atom 2 and its equivalents): n₀ = 5.1884, χ₀ = -0.0515 eV⁻¹, χ = -0.0450 eV⁻¹, U = 2.780 eV
Mn (atom 3 and its equivalents): n₀ = 5.1749, χ₀ = -0.0479 eV⁻¹, χ = -0.0423 eV⁻¹, U = 2.723 eV

Our DFT code, linear response in r²SCAN+U, polymorph S4, in the lowest state of the search below, with U in = Mn 2.75 eV, cell repeated 2×1×1
Crystal: 28 atoms, lattice volume = 742.505 Å³
Mn (atom 2 and its equivalents): n₀ = 5.2124, χ₀ = -0.0628 eV⁻¹, χ = -0.0528 eV⁻¹, U = 3.011 eV
Mn (atom 3 and its equivalents): n₀ = 5.1975, χ₀ = -0.0586 eV⁻¹, χ = -0.0500 eV⁻¹, U = 2.954 eV

U by element, polymorph S4. The U used comes from the state before the last search, as the mean over that element's sites, and the last column is how far it moves when recalculated in that search's lowest state
element  U used (eV)  from             change (eV)
Mn       2.75         linear response  0.23

Occupation-matrix control in r²SCAN+U, polymorph S4, Mn with 3 electrons: 12 of 12 starts converged, and the lowest 10 end within 1 meV an ion of each other
above lowest (eV an ion)  gap (eV)  moments (μB)
0.0000                    0.29      Mn +4.20,+4.21

Our DFT code, U-ramping in r²SCAN+U, polymorph S4 (some columns)
ramp step   1: up U = 0.0000 eV  F+E_penalty+E_count = -75118.26095854 eV  (n_scf = 29, accepted)
ramp step   2: up U = 0.2500 eV  F+E_penalty+E_count = -75118.18600831 eV  (n_scf = 10, accepted)
ramp step   3: up U = 0.5000 eV  F+E_penalty+E_count = -75118.11299705 eV  (n_scf = 10, accepted)
ramp step   4: up U = 1.0000 eV  F+E_penalty+E_count = -75117.97249253 eV  (n_scf = 11, accepted)
ramp step   5: up U = 1.5000 eV  F+E_penalty+E_count = -75117.83890800 eV  (n_scf = 11, accepted)
ramp step   6: up U = 2.2500 eV  F+E_penalty+E_count = -75117.65051216 eV  (n_scf = 12, accepted)
ramp step   7: up U = 2.7500 eV  F+E_penalty+E_count = -75117.53232331 eV  (n_scf = 11, accepted)

The routes to the ground state at that U, polymorph S4. Each is named for its start, which the run is free to leave. The fillings tried have the nominal charge's count of electrons, or one within an electron of it. Where none of them beat the state that the search began with, an element's lowest filling is that state's
route                          E (eV)        gap (eV)  moments (μB)
lowest of all                  -75117.53976  0.347     Mn +4.20,-4.20
each element's lowest filling  -75117.53232  0.286     Mn +4.20,+4.21
Our code's search              -75117.53976  0.347     Mn +4.20,-4.20
U-ramping                      -75117.53232  0.286     Mn +4.20,+4.21

The state that goes on, after relaxation of the cell and atoms in r²SCAN+U+D4, polymorph S4
state      atoms  volume (Å³ an atom)  space group  E (eV)        gap (eV)  moments (μB)
filling 1  14     27.082               P1           -75119.42575  0.489     Mn +4.22,+4.22

The primitive cell to which the supercells and wavevectors below refer, and its spins, polymorph S4
a =   4.1675   0.0086   0.0256  (Å; length 4.168)
b =   0.0972   9.2573  -0.0516  (Å; length 9.258)
c =   0.1377   0.3537   9.8265  (Å; length 9.834)
element  fractional position   moment (μB)
Mn       0.5064 0.6616 0.6208  +4.22
Mn       0.0052 0.9453 0.6485  +4.22

Collinear spin orders in r²SCAN+U, polymorph S4: the lowest 14 of 34, each against parallel spins in its own supercell (rows of the matrix on the primitive cell)
supercell    spins     above parallel (meV a primitive cell)  gap (eV)
101/010/002  uddu      -12.220                                0.46
200/010/001  uddu      -12.108                                0.48
110/020/001  uddu      -12.103                                0.54
110/020/001  uudd      -12.039                                0.54
101/011/002  uudd      -12.031                                0.54
101/011/002  uddu      -11.599                                0.54
101/010/002  uudd      -11.450                                0.45
200/010/001  uudd      -11.381                                0.48
101/012/003  uuuddu    -8.962                                 0.57
102/012/003  uuduud    -8.861                                 0.54
101/012/003  uuuudd    -8.761                                 0.57
201/010/002  ududdudu  -8.485                                 0.57
102/012/003  uuuudd    -8.365                                 0.54
101/012/003  uuduud    -8.328                                 0.57

The order that is called the lowest from here on, polymorph S4
uddu in 101/010/002
By total energy a primitive cell, a run in another supercell lies below it, because the two supercells' parallel starts differ by more than its lead over that run. That can come from their k-meshes, or from a parallel start trapped in a higher state, which would flatter its supercell's orders, so this order may not be the lowest.

Heisenberg fit, E = −Σ J s·s′ over pairs of unit spins within 10.5 Å, polymorph S4: 34 orders, rms energy 8.237 meV, rms miss of an order that is left out 0.297 meV
pair   distance (Å)  pairs a cell  J (meV)         error (meV)
Mn–Mn  3.35–3.35     1             -0.472          0.070
Mn–Mn  3.39–3.39     1             -0.312          0.070
Mn–Mn  4.17–4.17     2             -2.345          0.037
Mn–Mn  6.76–6.76     1             -0.053          0.070
Mn–Mn  6.82–6.82     1             -0.033          0.070
Mn–Mn  6.92–6.92     1             -0.444          0.065
Mn–Mn  6.97–6.97     1             -0.707          0.065
Mn–Mn  8.34–8.34     2             -0.044          0.028
Mn–Mn  9.05–9.05     1             not determined
Mn–Mn  9.17–9.17     1             not determined
Mn–Mn  9.26–9.26     2             -0.052          0.029
Mn–Mn  9.83–9.83     2             -0.053          0.026
Mn–Mn  10.02–10.02   1             not determined
Mn–Mn  10.09–10.11   3             -0.042          0.024
Mn–Mn  10.20–10.20   2             -0.018          0.027

Our DFT code, HSE06, polymorph S4, the lowest order, run in supercell 101/010/002
Crystal: 28 atoms, lattice volume = 758.283 Å³
Magnetization: 0.0000 μB (202.0000 up, 202.0000 down)
Absolute magnetization: 19.7045 μB (∫|ρ↑−ρ↓|, with the PAW one-centre terms)
E sigma→0 (E₀):  -150009.571745 eV

Our DFT code, HSE06, polymorph S4, a rival (uudd in 101/010/002), run in supercell 101/010/002
Crystal: 28 atoms, lattice volume = 758.283 Å³
Magnetization: 0.0000 μB (202.0000 up, 202.0000 down)
Absolute magnetization: 19.7263 μB (∫|ρ↑−ρ↓|, with the PAW one-centre terms)
E sigma→0 (E₀):  -150009.570130 eV


Classical Monte Carlo on the fitted couplings, without anisotropy, polymorph S4. Those that aren't determined keep the damped fit's own values. The order parameter m is the root of the spins' share in their strongest wavevector, and the other columns are the largest cell's. χ is from the net moment's mean square with nothing subtracted, so in a cell with a net moment it grows with the cell
T (K)  m, 320 spins  m, 1008 spins  m, 3520 spins  C (k_B a spin)  χ (μB/T a spin)  net moment / saturation  wavevector
2      0.891         0.883          0.882          0.99            0.0575           0.003                    0.5 0 0.5
2.48   0.860         0.851          0.847          0.96            0.0591           0.003                    0.5 0 0.5
3.29   0.809         0.796          0.796          1.09            0.0626           0.004                    0.5 0 0.5
4.37   0.717         0.708          0.707          1.03            0.0611           0.004                    0.5 0 0.5
5.4    0.645         0.615          0.609          1.15            0.0583           0.004                    0.5 0 0.5
7.17   0.442         0.352          0.240          1.68            0.0783           0.006                    0.5 0 0.5
9.52   0.314         0.205          0.120          1.05            0.0638           0.006                    0.5 0 0.375
11.8   0.268         0.170          0.099          1.02            0.0675           0.007                    0.5 0.1 0.5
15.6   0.238         0.146          0.085          0.63            0.0703           0.008                    0.5 0.1 0.375

Peaks in that Monte Carlo, polymorph S4
spins  peak of m's variance (K)  maximum of smoothed C (K)  its height (k_B a spin)
320    6.58                      6.22                       1.48
1008   6.8                       6.68                       1.45
3520   6.63                      6.68                       1.52
peak of m's variance for 8 sets of couplings drawn from the fit's errors, each cooled through half as many temperatures, 320 spins (K): 3.43, 8.43, 4.8, 2.91, 8.36, 1.57, 3.23, 6.63
their standard deviation (K): 2.6
m at the lowest temperature (0.562 K), from the smallest cell to the largest: 0.971, 0.968, 0.968
the largest cell's strongest wavevector at the 37 temperatures below the peak: 0.5 0 0.5 at 37
its highest m there: 0.968

The lowest order after its own relaxation in r²SCAN+U+D4, polymorph S4. A supercell has its own k-mesh, so this energy doesn't compare with the primitive cell's
state         atoms  volume (Å³ an atom)  space group  E (eV)         gap (eV)  moments (μB)
lowest order  28     27.079               P1           -150238.87275  0.575     Mn +4.21,-4.22,-4.21,+4.22


Our DFT code, the lowest of the runs with spin–orbit coupling, polymorph S4. Fully relativistic potentials give this energy a zero of its own
Magnetization: |M| = 0.0000 μB,  M = (+0.0000, -0.0000, -0.0000) μB
E sigma→0 (E₀):  -150036.138802 eV
--- Hubbard shell moments (per corrected site; Tr N in electrons; μ in μ_B) ---
  shell 0 (Mn): Tr N=5.2089  μ_S=(+3.7522, +2.9040, -0.2400)  μ_L=(+0.0068, +0.0037, +0.0001)  μ=(+3.7589, +2.9077, -0.2399)
  shell 1 (Mn): Tr N=5.1943  μ_S=(-3.7627, -2.9123, +0.2406)  μ_L=(-0.0053, -0.0025, +0.0007)  μ=(-3.7680, -2.9149, +0.2412)
  shell 2 (Mn): Tr N=5.2089  μ_S=(-3.7522, -2.9040, +0.2400)  μ_L=(-0.0068, -0.0037, -0.0001)  μ=(-3.7589, -2.9077, +0.2399)
  shell 3 (Mn): Tr N=5.1943  μ_S=(+3.7627, +2.9123, -0.2406)  μ_L=(+0.0053, +0.0025, -0.0007)  μ=(+3.7680, +2.9149, -0.2412)



Starting structure, polymorph S5, as r²SCAN+rVV10 relaxed it
atoms  volume (Å³ an atom)
42     26.472

Our DFT code, linear response in r²SCAN+U, polymorph S5, in a first state, with U in = Mn 4.0 eV, cell repeated 2×1×1
Crystal: 84 atoms, lattice volume = 2223.666 Å³
Mn (atom 6 and its equivalents): n₀ = 5.1916, χ₀ = -0.0525 eV⁻¹, χ = -0.0456 eV⁻¹, U = 2.888 eV
Mn (atom 7 and its equivalents): n₀ = 5.1781, χ₀ = -0.0484 eV⁻¹, χ = -0.0428 eV⁻¹, U = 2.727 eV
Mn (atom 8 and its equivalents): n₀ = 5.1833, χ₀ = -0.0499 eV⁻¹, χ = -0.0438 eV⁻¹, U = 2.768 eV
Mn (atom 9 and its equivalents): n₀ = 5.1730, χ₀ = -0.0487 eV⁻¹, χ = -0.0429 eV⁻¹, U = 2.798 eV
Mn (atom 10 and its equivalents): n₀ = 5.1838, χ₀ = -0.0498 eV⁻¹, χ = -0.0440 eV⁻¹, U = 2.674 eV
Mn (atom 11 and its equivalents): n₀ = 5.1789, χ₀ = -0.0487 eV⁻¹, χ = -0.0430 eV⁻¹, U = 2.713 eV

Our DFT code, linear response in r²SCAN+U, polymorph S5, in the lowest state of the search below, with U in = Mn 2.76 eV, cell repeated 2×1×1
Crystal: 84 atoms, lattice volume = 2223.666 Å³
Mn (atom 6 and its equivalents): n₀ = 5.2153, χ₀ = -0.0640 eV⁻¹, χ = -0.0534 eV⁻¹, U = 3.127 eV
Mn (atom 7 and its equivalents): n₀ = 5.2009, χ₀ = -0.0592 eV⁻¹, χ = -0.0504 eV⁻¹, U = 2.958 eV
Mn (atom 8 and its equivalents): n₀ = 5.2066, χ₀ = -0.0608 eV⁻¹, χ = -0.0514 eV⁻¹, U = 2.995 eV
Mn (atom 9 and its equivalents): n₀ = 5.1958, χ₀ = -0.0600 eV⁻¹, χ = -0.0508 eV⁻¹, U = 3.040 eV
Mn (atom 10 and its equivalents): n₀ = 5.2074, χ₀ = -0.0607 eV⁻¹, χ = -0.0516 eV⁻¹, U = 2.896 eV
Mn (atom 11 and its equivalents): n₀ = 5.2017, χ₀ = -0.0594 eV⁻¹, χ = -0.0506 eV⁻¹, U = 2.933 eV



Occupation-matrix control in r²SCAN+U, polymorph S5, Mn with 3 electrons: 12 of 12 starts converged, and the lowest 10 end within 1 meV an ion of each other
above lowest (eV an ion)  gap (eV)  moments (μB)
0.0000                    0.09      Mn |m| 4.18 to 4.21

Our DFT code, U-ramping in r²SCAN+U, polymorph S5 (some columns)
ramp step   1: up U = 0.0000 eV  F+E_penalty+E_count = -225354.18922981 eV  (n_scf = 24, accepted)
ramp step   2: up U = 0.2500 eV  F+E_penalty+E_count = -225353.96233316 eV  (n_scf = 12, accepted)
ramp step   3: up U = 0.5000 eV  F+E_penalty+E_count = -225353.74151824 eV  (n_scf = 12, accepted)
ramp step   4: up U = 1.0000 eV  F+E_penalty+E_count = -225353.31709637 eV  (n_scf = 12, accepted)
ramp step   5: up U = 1.5000 eV  F+E_penalty+E_count = -225352.91412836 eV  (n_scf = 12, accepted)
ramp step   6: up U = 2.2500 eV  F+E_penalty+E_count = -225352.34658115 eV  (n_scf = 12, accepted)
ramp step   7: up U = 2.7600 eV  F+E_penalty+E_count = -225351.98398254 eV  (n_scf = 12, accepted)

The routes to the ground state at that U, polymorph S5. Each is named for its start, which the run is free to leave. The fillings tried have the nominal charge's count of electrons, or one within an electron of it. Where none of them beat the state that the search began with, an element's lowest filling is that state's
route                          E (eV)         gap (eV)  moments (μB)
lowest of all                  -225351.98596  0.092     Mn +4.18,+4.20,-4.20,-4.21,-4.20,+4.20
each element's lowest filling  -225351.98162  0.087     Mn +4.18,+4.20,+4.20,+4.21,+4.21,+4.20
Our code's search              -225351.98596  0.092     Mn +4.18,+4.20,-4.20,-4.21,-4.20,+4.20
U-ramping                      -225351.98162  0.087     Mn +4.18,+4.20,+4.20,+4.21,+4.21,+4.20

The state that goes on, after relaxation of the cell and atoms in r²SCAN+U+D4, polymorph S5
state      atoms  volume (Å³ an atom)  space group  E (eV)         gap (eV)  moments (μB)
filling 1  42     26.692               P1           -225358.35251  0.131     Mn +4.21,+4.22,+4.23,+4.23,+4.23,+4.22

The primitive cell to which the supercells and wavevectors below refer, and its spins, polymorph S5
a =   4.1584   0.0017   0.0029  (Å; length 4.158)
b =  -0.0064  13.6854  -0.1439  (Å; length 13.686)
c =   0.0055  -5.4195  19.7557  (Å; length 20.486)
element  fractional position   moment (μB)
Mn       0.6404 0.2950 0.3194  +4.21
Mn       0.1445 0.4040 0.2320  +4.22
Mn       0.6527 0.9700 0.6598  +4.22
Mn       0.1574 0.0788 0.5691  +4.23
Mn       0.6609 0.6299 0.9937  +4.22
Mn       0.1570 0.7456 0.9081  +4.22

Collinear spin orders in r²SCAN+U, polymorph S5: the lowest 14 of 38, each against parallel spins in its own supercell (rows of the matrix on the primitive cell)
supercell    spins         above parallel (meV a primitive cell)  gap (eV)
101/011/002  udddduduuuud  -33.346                                0.07
200/010/001  uudduudduudd  -32.999                                0.07
200/010/001  uudddddduuuu  -32.927                                0.07
101/011/002  uudduudduudd  -32.758                                0.07
101/010/002  ududdududuud  -32.672                                0.07
101/010/002  uddududuudud  -32.629                                0.07
110/020/001  uudduudduudd  -32.547                                0.07
101/010/002  udduudduuddu  -32.528                                0.07
101/011/002  uduudududdud  -32.435                                0.08
101/010/002  uudduudduudd  -32.291                                0.07
110/020/001  udddduduuuud  -31.918                                0.07
101/011/002  uuuuuudddddd  -31.850                                0.07
200/010/001  udduudduuddu  -31.832                                0.07
101/010/002  uuuuuudddddd  -31.607                                0.07

The order that is called the lowest from here on, polymorph S5
udddduduuuud in 101/011/002
By total energy a primitive cell, a run in another supercell lies below it, because the two supercells' parallel starts differ by more than its lead over that run. That can come from their k-meshes, or from a parallel start trapped in a higher state, which would flatter its supercell's orders, so this order may not be the lowest.

Heisenberg fit, E = −Σ J s·s′ over pairs of unit spins within 10.25 Å, polymorph S5: 38 orders, rms energy 21.474 meV, rms miss of an order that is left out 1.073 meV
pair   distance (Å)  pairs a cell  J (meV)         error (meV)
Mn–Mn  3.34–3.40     6             0.305           0.106
Mn–Mn  4.16–4.16     6             -2.024          0.024
Mn–Mn  6.75–6.81     8             -0.760          0.098
Mn–Mn  6.87–6.95     4             -0.536          0.067
Mn–Mn  8.32–8.32     6             not determined
Mn–Mn  8.93–9.02     3             not determined
Mn–Mn  9.08–9.11     5             not determined
Mn–Mn  9.19–9.27     3             not determined
Mn–Mn  9.30–9.30     1             not determined
Mn–Mn  9.61–9.70     2             not determined
Mn–Mn  9.72–9.72     1             not determined
Mn–Mn  9.83–9.93     5             -0.077          0.035
Mn–Mn  9.95–10.05    6             -0.052          0.026
Mn–Mn  10.06–10.14   4             -0.015          0.036
Mn–Mn  10.16–10.20   6             -0.071          0.032

Our DFT code, HSE06, polymorph S5, the lowest order, run in supercell 101/011/002
Crystal: 84 atoms, lattice volume = 2242.100 Å³
Magnetization: 0.0000 μB (606.0000 up, 606.0000 down)
Absolute magnetization: 59.1393 μB (∫|ρ↑−ρ↓|, with the PAW one-centre terms)
E sigma→0 (E₀):  -450027.931787 eV

Our DFT code, HSE06, polymorph S5, a rival (uudduudduudd in 101/011/002), run in supercell 101/011/002
Crystal: 84 atoms, lattice volume = 2242.100 Å³
Magnetization: 0.0000 μB (606.0000 up, 606.0000 down)
Absolute magnetization: 59.1578 μB (∫|ρ↑−ρ↓|, with the PAW one-centre terms)
E sigma→0 (E₀):  -450027.925346 eV


Classical Monte Carlo on the fitted couplings, without anisotropy, polymorph S5. Those that aren't determined keep the damped fit's own values. The order parameter m is the root of the spins' share in their strongest wavevector, and the other columns are the largest cell's. χ is from the net moment's mean square with nothing subtracted, so in a cell with a net moment it grows with the cell
T (K)  m, 480 spins  m, 1344 spins  m, 3168 spins  C (k_B a spin)  χ (μB/T a spin)  net moment / saturation  wavevector
2.27   0.898         0.864          0.888          0.97            0.0717           0.003                    0.409 0 0.5
3.01   0.857         0.812          0.844          1.06            0.0617           0.003                    0.409 0 0.5
4      0.798         0.727          0.790          1.21            0.0715           0.004                    0.409 0 0.5
5      0.727         0.628          0.709          1.17            0.071            0.005                    0.409 0 0.5
6.56   0.519         0.285          0.512          1.57            0.0842           0.006                    0.409 0 0.5
8.7    0.339         0.215          0.158          1.23            0.0717           0.006                    0.409 0 0.5
10.8   0.301         0.194          0.131          1.00            0.084            0.008                    0.409 0 0.5
14.3   0.272         0.174          0.117          0.69            0.0826           0.009                    0.409 0 0

Peaks in that Monte Carlo, polymorph S5
spins  peak of m's variance (K)  maximum of smoothed C (K)  its height (k_B a spin)
480    6.5                       7.55                       1.45
1344   5.79                      5.69                       1.49
3168   7.07                      7.04                       1.96
peak of m's variance for 8 sets of couplings drawn from the fit's errors, each cooled through half as many temperatures, 480 spins (K): 7.99, 4.84, 6.37, 7.92, 6.29, 6.11, 5.58, 3.22
their standard deviation (K): 1.56
m at the lowest temperature (0.635 K), from the smallest cell to the largest: 0.973, 0.965, 0.971
the largest cell's strongest wavevector at the 37 temperatures below the peak: 0.409 0 0.5 at 37
its highest m there: 0.971

The lowest order after its own relaxation in r²SCAN+U+D4, polymorph S5. A supercell has its own k-mesh, so this energy doesn't compare with the primitive cell's
state         atoms  volume (Å³ an atom)  space group  E (eV)         gap (eV)  moments (μB)
lowest order  84     27.037               P1           -450716.29166  0.268     Mn |m| 4.19 to 4.22


Our DFT code, the lowest of the runs with spin–orbit coupling, polymorph S5. Fully relativistic potentials give this energy a zero of its own
Magnetization: |M| = 0.0000 μB,  M = (+0.0000, +0.0000, +0.0000) μB
E sigma→0 (E₀):  -450108.023476 eV
--- Hubbard shell moments (per corrected site; Tr N in electrons; μ in μ_B) ---
  shell 0 (Mn): Tr N=5.2105  μ_S=(+3.5896, +2.5577, -1.7592)  μ_L=(+0.0059, +0.0028, -0.0021)  μ=(+3.5955, +2.5605, -1.7612)
  shell 1 (Mn): Tr N=5.1966  μ_S=(-3.6013, -2.5662, +1.7648)  μ_L=(-0.0047, -0.0019, +0.0015)  μ=(-3.6060, -2.5681, +1.7664)
  shell 2 (Mn): Tr N=5.2021  μ_S=(-3.5978, -2.5636, +1.7632)  μ_L=(-0.0059, -0.0030, +0.0023)  μ=(-3.6037, -2.5666, +1.7655)
  shell 3 (Mn): Tr N=5.1888  μ_S=(-3.6058, -2.5695, +1.7672)  μ_L=(-0.0051, -0.0012, +0.0019)  μ=(-3.6109, -2.5707, +1.7691)
  shell 4 (Mn): Tr N=5.2039  μ_S=(-3.5976, -2.5636, +1.7632)  μ_L=(-0.0067, -0.0032, +0.0024)  μ=(-3.6043, -2.5667, +1.7655)
  (the other shells' lines are left out)
